# A search for the first reaction for F1-1: KGdAl8O14

Its self-consistent runs, the preliminary ones and those for corrections included. Energies and band edges depend on the cutoff and k-points, and different programs and functionals share no zero
| Program | Functional | Cutoff (eV) | Cell | Å³/atom | k-points | Energy (eV) | Pressure (GPa) | Largest force (eV/Å) |
| --- | --- | --- | --- | --- | --- | --- | --- | --- |
| VASP | r2scan+rvv10 (spin) | 500 | Al4O6 | 8.514 | 13 | −95.09788 |  | 0.0294 |
| VASP | r2scan+rvv10 | 600 | Al4O6 | 8.441 | 10 | −95.10422 | 0.030 | 0.0027 |
| VASP | r2scan+rvv10 | 600 | Al4O6 | 8.441 | 32 | −95.10554 | 0.064 | 0.0028 |
| VASP | r2scan+rvv10 (spin) | 500 | Gd4Al4O12 | 10.325 | 10 | −330.23234 |  | 0.0381 |
| VASP | r2scan+rvv10 (spin) | 600 | Gd4Al4O12 | 10.267 | 8 | −330.27771 | 0.022 | 0.0041 |
| VASP | r2scan+rvv10 (spin) | 500 | Gd4Al4O12 | 10.267 | 10 | −330.24620 |  | 0.0051 |
| VASP | r2scan+rvv10 (spin) | 500 | Gd4Al4O12 | 10.267 | 10 | −330.23663 |  | 0.0046 |
| VASP | r2scan+rvv10 (spin) | 500 | Gd4Al4O12 | 10.267 | 10 | −330.24016 |  | 0.0046 |
| VASP | r2scan+rvv10 (spin) | 600 | Gd4Al4O12 | 10.267 | 26 | −330.28981 | −0.015 | 0.0049 |
| VASP | r2scan+rvv10 (spin) | 500 | K16Al16O32 | 14.321 | 4 | −604.81693 |  | 0.1007 |
| VASP | r2scan+rvv10 | 600 | K16Al16O32 | 14.055 | 3 | −604.88695 | −0.032 | 0.0154 |
| VASP | r2scan+rvv10 | 600 | K16Al16O32 | 14.055 | 12 | −604.89090 | −0.039 | 0.0165 |
| VASP | r2scan+rvv10 (spin) | 500 | K2Al22O34 | 10.652 | 4 | −550.91086 |  | 0.0775 |
| VASP | r2scan+rvv10 | 600 | K2Al22O34 | 10.560 | 3 | −550.91784 | 0.015 | 0.0062 |
| VASP | r2scan+rvv10 | 600 | K2Al22O34 | 10.560 | 12 | −550.92272 | 0.005 | 0.0052 |
| VASP | r2scan+rvv10 | 600 | C1O2 | 650.000 | 1 | −25.19197 | −0.000 | 0.0064 |
| VASP | r2scan+rvv10 | 600 | C1O2 | 650.000 | 1 | −25.19197 | −0.000 | 0.0065 |
| VASP | r2scan+rvv10 (spin) | 500 | C4O8 | 17.268 | 4 | −101.83379 |  | 0.3835 |
| VASP | r2scan+rvv10 | 600 | C4O8 | 13.412 | 4 | −102.13509 | −0.075 | 0.0238 |
| VASP | r2scan+rvv10 | 600 | C4O8 | 13.446 | 4 | −102.13466 | −0.008 | 0.0006 |
| VASP | r2scan+rvv10 | 600 | C4O8 | 13.446 | 15 | −102.13500 | −0.185 | 0.0004 |
| VASP | r2scan+rvv10 (spin) | 500 | C4O8 | 14.733 | 6 | −102.00402 |  | 0.3249 |
| VASP | r2scan+rvv10 | 600 | C4O8 | 13.441 | 4 | −102.13432 | −0.038 | 0.0099 |
| VASP | r2scan+rvv10 | 600 | C4O8 | 13.441 | 15 | −102.13514 | −0.208 | 0.0097 |
| VASP | r2scan+rvv10 (spin) | 500 | C2O4 | 14.759 | 18 | −50.96311 |  | 0.3321 |
| VASP | r2scan+rvv10 | 600 | C2O4 | 13.429 | 15 | −51.01568 | −0.078 | 0.0307 |
| VASP | r2scan+rvv10 | 600 | C2O4 | 13.429 | 60 | −51.01582 | −0.233 | 0.0301 |
| VASP | r2scan+rvv10 (spin) | 500 | K8C4O12 | 15.698 | 9 | −220.69154 |  | 0.1273 |
| VASP | r2scan+rvv10 | 600 | K8C4O12 | 14.992 | 6 | −220.81850 | 0.070 | 0.0167 |
| VASP | r2scan+rvv10 | 600 | K8C4O12 | 14.992 | 24 | −220.81912 | −0.020 | 0.0177 |
| VASP | r2scan+rvv10 (spin) | 500 | K2Gd2C4O12 | 13.402 | 8 | −252.01907 |  | 0.2913 |
| VASP | r2scan+rvv10 (spin) | 600 | K2Gd2C4O12 | 13.059 | 6 | −252.14259 | 0.021 | 0.0057 |
| VASP | r2scan+rvv10 (spin) | 500 | K2Gd2C4O12 | 13.059 | 8 | −252.06716 |  | 0.0404 |
| VASP | r2scan+rvv10 (spin) | 500 | K2Gd2C4O12 | 13.059 | 8 | −252.06648 |  | 0.0413 |
| VASP | r2scan+rvv10 (spin) | 500 | K4Gd4C8O24 | 13.059 | 6 | −504.13712 |  | 0.0450 |
| VASP | r2scan+rvv10 (spin) | 500 | K2Gd2C4O12 | 13.059 | 9 | −252.07340 |  | 0.0417 |
| VASP | r2scan+rvv10 (spin) | 600 | K2Gd2C4O12 | 13.059 | 30 | −252.14357 | −0.107 | 0.0063 |
